# Phonons of K2ZnCl4 in DFT: Cs6KTlZn6Au4Cl24

Calculated with VASP (r²SCAN+rVV10) and phonopy.

## The displacements

| Run | Atom | Displacement (Å) | Energy above the undisplaced cell (meV) | Restoring force over displacement (eV/Å²) | Electronic steps |
| --- | --- | --- | --- | --- | --- |
| 1 | Cl 1 | 0.0000 0.0000 −0.0200 | 0.12 | 1.278 | 13 |
| 2 | Cl 1 | 0.0000 −0.0200 0.0000 | 0.26 | 1.664 | 13 |
| 3 | Cl 1 | −0.0200 0.0000 0.0000 | 2.28 | 8.857 | 13 |
| 4 | Cl 5 | 0.0000 0.0000 −0.0200 | 1.57 | 7.242 | 13 |
| 5 | Cl 5 | 0.0000 −0.0200 0.0000 | 0.48 | 2.465 | 13 |
| 6 | Cl 5 | −0.0200 0.0000 0.0000 | 0.41 | 2.346 | 13 |
| 7 | Cl 9 | 0.0000 0.0000 −0.0200 | 1.28 | 5.644 | 13 |
| 8 | Cl 9 | 0.0000 −0.0200 0.0000 | 0.60 | 2.369 | 13 |
| 9 | Cl 9 | −0.0200 0.0000 0.0000 | 0.47 | 3.205 | 13 |
| 10 | Cl 13 | 0.0000 0.0000 −0.0200 | 1.36 | 5.277 | 13 |
| 11 | Cl 13 | 0.0000 −0.0200 0.0000 | 1.24 | 4.748 | 13 |
| 12 | Cl 13 | −0.0200 0.0000 0.0000 | 0.31 | 1.827 | 12 |
| 13 | Cl 17 | 0.0000 0.0000 −0.0200 | 0.27 | 1.862 | 13 |
| 14 | Cl 17 | 0.0000 −0.0200 0.0000 | 1.18 | 6.641 | 13 |
| 15 | Cl 17 | −0.0200 0.0000 0.0000 | 0.42 | 3.165 | 13 |
| 16 | Cl 21 | 0.0000 0.0000 −0.0200 | 0.51 | 2.082 | 13 |
| 17 | Cl 21 | 0.0000 −0.0200 0.0000 | 1.14 | 6.607 | 13 |
| 18 | Cl 21 | −0.0200 0.0000 0.0000 | 0.35 | 2.880 | 13 |
| 19 | Cl 25 | 0.0000 0.0000 −0.0200 | 0.20 | 1.247 | 13 |
| 20 | Cl 25 | 0.0000 −0.0200 0.0000 | 1.15 | 7.045 | 13 |
| 21 | Cl 25 | −0.0200 0.0000 0.0000 | 0.57 | 3.015 | 12 |
| 22 | Cl 29 | 0.0000 0.0000 −0.0200 | 0.13 | 1.219 | 13 |
| 23 | Cl 29 | 0.0000 −0.0200 0.0000 | 0.29 | 1.573 | 13 |
| 24 | Cl 29 | −0.0200 0.0000 0.0000 | 2.41 | 9.812 | 12 |
| 25 | Cl 33 | 0.0000 0.0000 −0.0200 | 0.52 | 2.218 | 12 |
| 26 | Cl 33 | 0.0000 −0.0200 0.0000 | 0.31 | 1.853 | 13 |
| 27 | Cl 33 | −0.0200 0.0000 0.0000 | 2.13 | 8.774 | 13 |
| 28 | Cl 37 | 0.0000 0.0000 −0.0200 | 0.84 | 4.650 | 14 |
| 29 | Cl 37 | 0.0000 −0.0200 0.0000 | 1.04 | 4.210 | 13 |
| 30 | Cl 37 | −0.0200 0.0000 0.0000 | 0.30 | 2.452 | 12 |
| 31 | Cl 41 | 0.0000 0.0000 −0.0200 | 1.02 | 6.444 | 13 |
| 32 | Cl 41 | 0.0000 −0.0200 0.0000 | 0.63 | 2.573 | 12 |
| 33 | Cl 41 | −0.0200 0.0000 0.0000 | 0.46 | 2.915 | 13 |
| 34 | Cl 45 | 0.0000 0.0000 −0.0200 | 0.85 | 5.918 | 13 |
| 35 | Cl 45 | 0.0000 −0.0200 0.0000 | 1.19 | 4.839 | 10 |
| 36 | Cl 45 | −0.0200 0.0000 0.0000 | 0.44 | 1.830 | 13 |
| 37 | K 49 | 0.0000 0.0000 −0.0200 | 0.39 | 1.987 | 13 |
| 38 | K 49 | 0.0000 −0.0200 0.0000 | 0.45 | 2.581 | 13 |
| 39 | K 49 | −0.0200 0.0000 0.0000 | 0.41 | 2.113 | 13 |
| 40 | K 53 | 0.0000 0.0000 −0.0200 | 0.17 | 1.189 | 12 |
| 41 | K 53 | 0.0000 −0.0200 0.0000 | 0.23 | 0.970 | 13 |
| 42 | K 53 | −0.0200 0.0000 0.0000 | 0.39 | 2.105 | 13 |
| 43 | K 57 | 0.0000 0.0000 −0.0200 | 0.34 | 1.507 | 13 |
| 44 | K 57 | 0.0000 −0.0200 0.0000 | 0.51 | 2.308 | 13 |
| 45 | K 57 | −0.0200 0.0000 0.0000 | 0.40 | 2.051 | 13 |
| 46 | K 61 | 0.0000 0.0000 −0.0200 | 0.41 | 1.354 | 13 |
| 47 | K 61 | 0.0000 −0.0200 0.0000 | 0.36 | 1.392 | 13 |
| 48 | K 61 | −0.0200 0.0000 0.0000 | 0.35 | 2.412 | 13 |
| 49 | K 65 | 0.0000 0.0000 −0.0200 | 0.30 | 1.274 | 12 |
| 50 | K 65 | 0.0000 −0.0200 0.0000 | 0.53 | 2.108 | 12 |
| 51 | K 65 | −0.0200 0.0000 0.0000 | 0.41 | 1.964 | 13 |
| 52 | K 69 | 0.0000 0.0000 −0.0200 | 0.02 | 0.813 | 13 |
| 53 | K 69 | 0.0000 −0.0200 0.0000 | 0.29 | 1.267 | 13 |
| 54 | K 69 | −0.0200 0.0000 0.0000 | 0.52 | 1.869 | 12 |
| 55 | Zn 73 | 0.0000 0.0000 −0.0200 | 1.56 | 6.544 | 13 |
| 56 | Zn 73 | 0.0000 −0.0200 0.0000 | 1.46 | 8.103 | 13 |
| 57 | Zn 73 | −0.0200 0.0000 0.0000 | 1.86 | 9.695 | 13 |
| 58 | Zn 77 | 0.0000 0.0000 −0.0200 | 1.87 | 8.139 | 13 |
| 59 | Zn 77 | 0.0000 −0.0200 0.0000 | 1.59 | 7.684 | 13 |
| 60 | Zn 77 | −0.0200 0.0000 0.0000 | 2.08 | 11.129 | 13 |
| 61 | Zn 81 | 0.0000 0.0000 −0.0200 | 1.72 | 7.504 | 12 |
| 62 | Zn 81 | 0.0000 −0.0200 0.0000 | 1.56 | 7.844 | 13 |
| 63 | Zn 81 | −0.0200 0.0000 0.0000 | 2.06 | 10.481 | 13 |
| 64 | Cl 1 | 0.0000 0.0000 0.0200 | 0.39 | 1.328 | 13 |
| 65 | Cl 1 | 0.0000 0.0200 0.0000 | 0.41 | 1.776 | 12 |
| 66 | Cl 1 | 0.0200 0.0000 0.0000 | 1.39 | 9.499 | 13 |
| 67 | Cl 5 | 0.0000 0.0000 0.0200 | 1.42 | 7.741 | 13 |
| 68 | Cl 5 | 0.0000 0.0200 0.0000 | 0.48 | 2.426 | 13 |
| 69 | Cl 5 | 0.0200 0.0000 0.0000 | 0.52 | 2.383 | 13 |
| 70 | Cl 9 | 0.0000 0.0000 0.0200 | 1.00 | 5.852 | 13 |
| 71 | Cl 9 | 0.0000 0.0200 0.0000 | 0.34 | 2.379 | 13 |
| 72 | Cl 9 | 0.0200 0.0000 0.0000 | 0.80 | 3.216 | 13 |
| 73 | Cl 13 | 0.0000 0.0000 0.0200 | 0.76 | 5.403 | 13 |
| 74 | Cl 13 | 0.0000 0.0200 0.0000 | 0.67 | 4.861 | 13 |
| 75 | Cl 13 | 0.0200 0.0000 0.0000 | 0.41 | 1.818 | 13 |
| 76 | Cl 17 | 0.0000 0.0000 0.0200 | 0.48 | 1.956 | 12 |
| 77 | Cl 17 | 0.0000 0.0200 0.0000 | 1.40 | 6.321 | 12 |
| 78 | Cl 17 | 0.0200 0.0000 0.0000 | 0.82 | 3.108 | 13 |
| 79 | Cl 21 | 0.0000 0.0000 0.0200 | 0.29 | 1.998 | 12 |
| 80 | Cl 21 | 0.0000 0.0200 0.0000 | 1.42 | 6.266 | 13 |
| 81 | Cl 21 | 0.0200 0.0000 0.0000 | 0.78 | 2.874 | 13 |
| 82 | Cl 25 | 0.0000 0.0000 0.0200 | 0.29 | 1.292 | 13 |
| 83 | Cl 25 | 0.0000 0.0200 0.0000 | 1.59 | 6.702 | 13 |
| 84 | Cl 25 | 0.0200 0.0000 0.0000 | 0.63 | 3.033 | 13 |
| 85 | Cl 29 | 0.0000 0.0000 0.0200 | 0.37 | 1.310 | 13 |
| 86 | Cl 29 | 0.0000 0.0200 0.0000 | 0.34 | 1.664 | 13 |
| 87 | Cl 29 | 0.0200 0.0000 0.0000 | 1.63 | 10.455 | 13 |
| 88 | Cl 33 | 0.0000 0.0000 0.0200 | 0.33 | 2.100 | 12 |
| 89 | Cl 33 | 0.0000 0.0200 0.0000 | 0.44 | 1.981 | 13 |
| 90 | Cl 33 | 0.0200 0.0000 0.0000 | 1.47 | 9.333 | 13 |
| 91 | Cl 37 | 0.0000 0.0000 0.0200 | 0.99 | 4.570 | 13 |
| 92 | Cl 37 | 0.0000 0.0200 0.0000 | 0.65 | 4.267 | 13 |
| 93 | Cl 37 | 0.0200 0.0000 0.0000 | 0.67 | 2.438 | 12 |
| 94 | Cl 41 | 0.0000 0.0000 0.0200 | 1.48 | 6.106 | 12 |
| 95 | Cl 41 | 0.0000 0.0200 0.0000 | 0.37 | 2.541 | 10 |
| 96 | Cl 41 | 0.0200 0.0000 0.0000 | 0.70 | 2.951 | 13 |
| 97 | Cl 45 | 0.0000 0.0000 0.0200 | 1.47 | 5.751 | 13 |
| 98 | Cl 45 | 0.0000 0.0200 0.0000 | 0.74 | 4.954 | 13 |
| 99 | Cl 45 | 0.0200 0.0000 0.0000 | 0.28 | 1.839 | 13 |
| 100 | K 49 | 0.0000 0.0000 0.0200 | 0.40 | 2.026 | 13 |
| 101 | K 49 | 0.0000 0.0200 0.0000 | 0.55 | 2.475 | 13 |
| 102 | K 49 | 0.0200 0.0000 0.0000 | 0.41 | 2.102 | 13 |
| 103 | K 53 | 0.0000 0.0000 0.0200 | 0.27 | 1.085 | 12 |
| 104 | K 53 | 0.0000 0.0200 0.0000 | 0.16 | 1.012 | 13 |
| 105 | K 53 | 0.0200 0.0000 0.0000 | 0.46 | 2.181 | 12 |
| 106 | K 57 | 0.0000 0.0000 0.0200 | 0.24 | 1.470 | 13 |
| 107 | K 57 | 0.0000 0.0200 0.0000 | 0.40 | 2.296 | 13 |
| 108 | K 57 | 0.0200 0.0000 0.0000 | 0.41 | 2.036 | 13 |
| 109 | K 61 | 0.0000 0.0000 0.0200 | 0.13 | 1.416 | 13 |
| 110 | K 61 | 0.0000 0.0200 0.0000 | 0.17 | 1.332 | 13 |
| 111 | K 61 | 0.0200 0.0000 0.0000 | 0.61 | 2.439 | 13 |
| 112 | K 65 | 0.0000 0.0000 0.0200 | 0.20 | 1.294 | 13 |
| 113 | K 65 | 0.0000 0.0200 0.0000 | 0.29 | 2.046 | 13 |
| 114 | K 65 | 0.0200 0.0000 0.0000 | 0.37 | 1.971 | 13 |
| 115 | K 69 | 0.0000 0.0000 0.0200 | 0.27 | 0.711 | 13 |
| 116 | K 69 | 0.0000 0.0200 0.0000 | 0.21 | 1.260 | 13 |
| 117 | K 69 | 0.0200 0.0000 0.0000 | 0.21 | 1.903 | 13 |
| 118 | Zn 73 | 0.0000 0.0000 0.0200 | 1.40 | 8.646 | 13 |
| 119 | Zn 73 | 0.0000 0.0200 0.0000 | 1.74 | 8.156 | 13 |
| 120 | Zn 73 | 0.0200 0.0000 0.0000 | 2.11 | 9.613 | 13 |
| 121 | Zn 77 | 0.0000 0.0000 0.0200 | 1.50 | 8.018 | 13 |
| 122 | Zn 77 | 0.0000 0.0200 0.0000 | 1.56 | 8.123 | 13 |
| 123 | Zn 77 | 0.0200 0.0000 0.0000 | 1.85 | 9.174 | 13 |
| 124 | Zn 81 | 0.0000 0.0000 0.0200 | 1.59 | 8.234 | 13 |
| 125 | Zn 81 | 0.0000 0.0200 0.0000 | 1.72 | 8.432 | 13 |
| 126 | Zn 81 | 0.0200 0.0000 0.0000 | 2.08 | 9.407 | 14 |

## The run that the report quotes

```
DAV:   7    -0.737253748655E+03   -0.17222E-04   -0.90530E-04  5504   0.154E-01    0.840E-02
DAV:   8    -0.737253743312E+03    0.53434E-05   -0.13511E-04  5016   0.137E-01    0.486E-02
DAV:   9    -0.737253735104E+03    0.82085E-05   -0.38593E-05  4608   0.396E-02    0.344E-02
DAV:  10    -0.737253724825E+03    0.10278E-04   -0.14469E-05  3704   0.209E-02    0.220E-02
DAV:  11    -0.737253699099E+03    0.25726E-04   -0.36137E-06  2904   0.332E-02    0.538E-03
DAV:  12    -0.737253693563E+03    0.55361E-05   -0.12653E-05  3392   0.130E-02    0.644E-03
DAV:  13    -0.737253694858E+03   -0.12947E-05   -0.31817E-06  2520   0.127E-02
   1 F= -.73725369E+03 E0= -.73725369E+03  d E =-.900279E-25
```

```
  FREE ENERGIE OF THE ION-ELECTRON SYSTEM (eV)
  ---------------------------------------------------
  free  energy   TOTEN  =      -737.25369486 eV

  energy  without entropy=     -737.25369486  energy(sigma->0) =     -737.25369486
 POSITION                                       TOTAL-FORCE (eV/Angst)
 -----------------------------------------------------------------------------------
     -9.04860     -0.84807     -1.41927         0.018723     -0.002658     -0.006426
    -17.35294    -11.34565     -4.98086        -0.021500      0.000894     -0.006707
     -4.15217     -6.94493     -4.98086        -0.015043     -0.002577     -0.006101
    -22.24936     -5.24879     -1.41927         0.016900      0.003088     -0.006365
    -15.04705     -1.71564     -3.61355        -0.019666      0.011229      0.033685
    -11.35448    -10.47807     -0.05196         0.001561      0.002334     -0.001980
    -24.55525     -7.81250     -0.05196         0.001093     -0.001767     -0.002453
     -1.84629     -4.38122     -3.61355         0.000608      0.001962     -0.002678
    -23.47896     -1.74413     -3.63545        -0.002606      0.003180      0.000745
     -2.92257    -10.44959     -0.07386         0.005301     -0.003051      0.000956
    -16.12334     -7.84099     -0.07386         0.001072      0.003224      0.000368
    -10.27820     -4.35273     -3.63545        -0.003496     -0.003279      0.000694
     -6.40496     -2.56396     -3.44548        -0.000003      0.009018      0.009292
    -19.99657     -9.62976     -7.00707         0.001012     -0.011338      0.009169
     -6.79581     -8.66082     -7.00707         0.001849      0.009337      0.009565
    -19.60573     -3.53290     -3.44548        -0.000490     -0.005973      0.009716
    -23.40660    -11.22340     -1.25689        -0.004484      0.000219     -0.004181
     -2.99494     -0.97032     -4.81848         0.006940     -0.000168     -0.004157
    -16.19570     -5.12654     -4.81848         0.002801     -0.000253     -0.003463
    -10.20583     -7.06717     -1.25689        -0.005277     -0.000553     -0.004072
     -5.78928    -11.26709     -2.36522        -0.006657     -0.001218      0.002313
    -20.61226     -0.92663     -5.92682         0.009431      0.001297      0.000392
     -7.41149     -5.17023     -5.92682         0.008828     -0.001851      0.002428
    -18.99004     -7.02348     -2.36522        -0.009490      0.001970      0.002617
    -14.68976    -11.22266     -1.21296        -0.025727     -0.045673     -0.009474
    -11.71177     -0.97106     -4.77455        -0.001035      0.006438     -0.001677
    -24.91254     -5.12580     -4.77455        -0.001507     -0.005843     -0.001484
     -1.48899     -7.06792     -1.21296         0.003360      0.005603     -0.001338
    -17.93960     -0.79933     -1.29836        -0.129218      0.012585      0.013000
     -8.46193    -11.39438     -4.85995        -0.012436      0.000343     -0.005540
    -21.66270     -6.89619     -4.85995        -0.013443     -0.000291     -0.005659
     -4.73884     -5.29752     -1.29836         0.015496      0.000424     -0.005733
     -0.26225     -0.66598     -2.31669         0.012475     -0.002360      0.001808
    -26.13929    -11.52773     -5.87828        -0.008825      0.002064      0.001412
    -12.93852     -6.76284     -5.87828        -0.012039     -0.002558      0.001846
    -13.46301     -5.43088     -2.31669         0.010250      0.001288      0.001468
    -14.90770     -2.52428     -0.12136        -0.028746      0.031208     -0.026545
    -11.49383     -9.66944     -3.68295         0.007207     -0.005034     -0.000053
    -24.69459     -8.62114     -3.68295         0.007320      0.005493      0.000075
     -1.70694     -3.57258     -0.12136        -0.005428     -0.005325      0.000303
     -5.88115     -1.68773     -7.04468        -0.002178      0.003675     -0.006910
    -20.52038    -10.50599     -3.48309         0.003948     -0.005315     -0.006461
     -7.31961     -7.78459     -3.48309         0.004329      0.003929     -0.007426
    -19.08192     -4.40913     -7.04468        -0.004285     -0.001394     -0.007674
    -24.19389     -2.43911     -0.10120         0.006496      0.005801     -0.011418
     -2.20764     -9.75461     -3.66279        -0.004600     -0.005568     -0.011307
    -15.40841     -8.53597     -3.66279        -0.007917      0.005651     -0.011674
    -10.99312     -3.65775     -0.10120         0.006330     -0.006395     -0.011328
     -0.02989     -9.90723     -1.43021        -0.001146     -0.000544     -0.001629
    -26.37165     -2.28649     -4.99180        -0.001527      0.000489     -0.001653
    -13.17088     -3.81037     -4.99180        -0.001530      0.001645     -0.002061
    -13.23065     -8.38335     -1.43021         0.000094     -0.001813     -0.001432
    -16.42738     -5.05126     -1.62857         0.002261      0.001019     -0.002217
     -9.97416     -7.14246     -5.19016         0.002088     -0.001984     -0.002580
    -23.17492    -11.14812     -5.19016         0.001265      0.002068     -0.002636
     -3.22661     -1.04560     -1.62857        -0.004551     -0.001702     -0.002526
     -8.82875     -9.97263     -1.90633        -0.001722      0.001979      0.001048
    -17.57278     -2.22109     -5.46793         0.007167     -0.006390      0.004357
     -4.37201     -3.87577     -5.46793        -0.001102      0.002554      0.000911
    -22.02952     -8.31795     -1.90633        -0.000959     -0.002061      0.000933
     -7.71429     -5.05826     -1.95770        -0.006665      0.004628      0.006040
    -18.68724     -7.13546     -5.51929         0.007862     -0.004243      0.006116
     -5.48648    -11.15512     -5.51929         0.003792      0.004363      0.006083
    -20.91506     -1.03860     -1.95770        -0.012079     -0.005076      0.004733
    -17.65051     -9.93909     -1.96665         0.005186      0.013508      0.001119
     -8.75103     -2.25463     -5.52824        -0.001659     -0.005051      0.001728
    -21.95179     -3.84223     -5.52824        -0.001549      0.004963      0.001674
     -4.44974     -8.35149     -1.96665        -0.001296     -0.005713      0.001778
    -25.35917     -5.02640     -1.51113         0.005694      0.000132     -0.006795
     -1.04236     -7.16732     -5.07272        -0.008390      0.000029     -0.006736
    -14.24313    -11.12326     -5.07272        -0.004178     -0.002003     -0.007433
    -12.15841     -1.07046     -1.51113        -0.004005      0.000539     -0.006992
    -24.51430     -0.94955     -1.74847        -0.010022     -0.006972      0.013894
     -1.88723    -11.24417     -5.31006         0.005214      0.007071      0.013729
    -15.08800     -7.04641     -5.31006         0.009840     -0.006732      0.013995
    -11.31353     -5.14731     -1.74847        -0.008097      0.007887      0.014072
    -15.76318     -1.00969     -1.59318         0.219098     -0.011514     -0.011910
    -10.65835    -11.18403     -5.15477         0.001061     -0.003159      0.007187
    -23.85912     -7.10655     -5.15477         0.002144      0.002642      0.007659
     -2.54241     -5.08717     -1.59318        -0.005535     -0.002585      0.007770
     -6.86155     -1.01729     -1.87725        -0.008286     -0.001540      0.004456
    -19.53999    -11.17643     -5.43884         0.006570      0.004536      0.006222
     -6.33922     -7.11414     -5.43884         0.003706     -0.001629      0.004349
    -20.06231     -5.07957     -1.87725        -0.005978     -0.001150      0.005182
 -----------------------------------------------------------------------------------
    total drift:                                0.006459     -0.002758      0.070971
```

Further known sources of error: the phonons' missing dipole–dipole term.
